# More states and competing phases in DFT: MgHg2B12O21

DFT here is VASP in r²SCAN+rVV10.

S5, as DFT relaxed it:
P1; a 6.824, b 7.335, c 7.546, α 61.1, β 85.2, γ 75.7
Mg 0.466 0.467 0.049
Hg 0.464 0.166 0.669
Hg 0.518 0.848 0.349
B 0.144 0.227 0.338
B 0.842 0.772 0.662
B 0.761 0.139 0.317
B 0.223 0.860 0.683
B 0.219 0.908 0.009
B 0.744 0.427 0.321
B 0.753 0.780 0.992
B 0.211 0.564 0.340
B 0.229 0.574 0.683
B 0.833 0.101 0.999
B 0.787 0.433 0.658
B 0.214 0.203 0.006
O 0.210 0.961 0.802
O 0.251 0.009 0.474
O 0.376 0.002 0.041
O 0.781 0.918 0.450
O 0.594 0.294 0.361
O 0.919 0.244 0.339
O 0.729 0.865 0.785
O 0.380 0.649 0.748
O 0.244 0.680 0.136
O 0.059 0.740 0.701
O 0.697 0.590 0.110
O 0.809 0.883 0.078
O 0.053 0.071 0.044
O 0.747 0.515 0.451
O 0.226 0.291 0.135
O 0.228 0.355 0.797
O 0.168 0.370 0.414
O 0.776 0.227 0.784
O 0.813 0.562 0.729
O 0.254 0.634 0.467
O 0.709 0.201 0.111
Mg has 6 O at 2.05–2.20 Å; Hg has 5 or 7 O at 2.21–2.58 Å; B has 3 or 4 O at 1.34–1.56 Å.

The relaxation of S5 on the coarser k-mesh, printed by the script:
step   energy/eV  volume/Å³  force/(eV/Å)  pressure/GPa  cycles
   1  -394.58116    317.426        0.3041         1.788       8
   2  -394.60338    320.095        0.2498        -0.067      11
   3  -394.59398    322.045        0.1733        -1.179      11
   4  -394.62379    320.242        0.0285         0.149      11

VASP's OSZICAR for S5, on the final 4×4×4 k-mesh:
       N       E                     dE             d eps       ncg     rms          rms(c)
DAV:   1    -0.394668106812E+03   -0.39467E+03   -0.63463E+00 12568   0.169E+01    0.232E+00
DAV:   2    -0.394629778684E+03    0.38328E-01   -0.31902E-01 15336   0.389E+00    0.142E+00
DAV:   3    -0.394629278382E+03    0.50030E-03   -0.94632E-02 16064   0.179E+00    0.508E-01
DAV:   4    -0.394628577803E+03    0.70058E-03   -0.12385E-02 16080   0.829E-01    0.292E-01
DAV:   5    -0.394628783628E+03   -0.20582E-03   -0.15667E-03 14584   0.182E-01    0.558E-02
DAV:   6    -0.394628784485E+03   -0.85667E-06   -0.14013E-04 15672   0.856E-02    0.393E-02
DAV:   7    -0.394628796982E+03   -0.12497E-04   -0.23009E-05  9720   0.256E-02    0.176E-02
DAV:   8    -0.394628801254E+03   -0.42722E-05   -0.77035E-06  8160   0.214E-02
   1 F= -.39462880E+03 E0= -.39462880E+03  d E =-.149104E-78

S10, as DFT relaxed it:
P1; a 5.352, b 8.310, c 9.077, α 73.9, β 84.1, γ 78.8
Mg 0.669 0.925 0.692
Hg 0.497 0.782 0.148
Hg 0.114 0.028 0.450
B 0.334 0.090 0.854
B 0.658 0.939 0.345
B 0.564 0.330 0.667
B 0.993 0.688 0.368
B 0.032 0.291 0.987
B 0.139 0.857 0.840
B 0.676 0.400 0.132
B 0.930 0.600 0.933
B 0.882 0.402 0.456
B 0.295 0.610 0.581
B 0.631 0.575 0.745
B 0.257 0.440 0.289
O 0.860 0.847 0.276
O 0.501 0.159 0.748
O 0.017 0.952 0.716
O 0.425 0.967 0.279
O 0.087 0.335 0.367
O 0.433 0.682 0.660
O 0.474 0.363 0.230
O 0.774 0.666 0.798
O 0.159 0.146 0.953
O 0.367 0.911 0.870
O 0.671 0.405 0.770
O 0.197 0.610 0.271
O 0.815 0.572 0.434
O 0.340 0.441 0.593
O 0.100 0.444 0.929
O 0.730 0.563 0.072
O 0.833 0.265 0.095
O 0.065 0.725 0.950
O 0.760 0.287 0.553
O 0.118 0.722 0.490
O 0.680 0.992 0.469
Mg has 5 O at 1.94–2.16 Å; Hg has 5 O at 2.15–2.58 Å; B has 3 or 4 O at 1.33–1.56 Å.

The relaxation of S10 on the coarser k-mesh, printed by the script:
step   energy/eV  volume/Å³  force/(eV/Å)  pressure/GPa  cycles
   1    -394.664    381.308        0.2639         0.894       8
   2  -394.64154    373.721         0.266         2.011      11
   3  -394.70136    380.555        0.1439        -0.152      12
   4  -394.70501    380.144        0.1214         0.011      11
   5  -394.70753    380.056        0.1039        -0.009      12
   6  -394.70821    379.933        0.0286         -0.04      12

VASP's OSZICAR for S10, on the final 5×3×3 k-mesh:
       N       E                     dE             d eps       ncg     rms          rms(c)
DAV:   1    -0.394752256260E+03   -0.39475E+03   -0.61213E+00  7992   0.170E+01    0.232E+00
DAV:   2    -0.394707344081E+03    0.44912E-01   -0.31082E-01  9816   0.409E+00    0.134E+00
DAV:   3    -0.394708784380E+03   -0.14403E-02   -0.80175E-02 10184   0.151E+00    0.555E-01
DAV:   4    -0.394709041679E+03   -0.25730E-03   -0.11629E-02 10200   0.812E-01    0.258E-01
DAV:   5    -0.394708940171E+03    0.10151E-03   -0.16530E-03  9968   0.258E-01    0.601E-02
DAV:   6    -0.394708983644E+03   -0.43473E-04   -0.29937E-04  9984   0.878E-02    0.327E-02
DAV:   7    -0.394708991314E+03   -0.76695E-05   -0.33593E-05  6768   0.521E-02
   1 F= -.39470899E+03 E0= -.39470899E+03  d E =-.164769E-70

S11, as DFT relaxed it:
P1; a 7.485, b 7.603, c 7.753, α 104.8, β 102.3, γ 118.9
Mg 0.832 0.198 0.478
Hg 0.916 0.606 0.983
Hg 0.488 0.494 0.506
B 0.992 0.666 0.648
B 0.277 0.604 0.817
B 0.769 0.425 0.279
B 0.057 0.388 0.214
B 0.041 0.045 0.211
B 0.404 0.069 0.243
B 0.231 0.260 0.774
B 0.523 0.199 0.702
B 0.401 0.721 0.194
B 0.939 0.962 0.833
B 0.566 0.916 0.752
B 0.762 0.765 0.302
O 0.998 0.214 0.269
O 0.141 0.695 0.810
O 0.970 0.900 0.311
O 0.883 0.410 0.143
O 0.613 0.195 0.248
O 0.947 0.523 0.472
O 0.129 0.355 0.702
O 0.267 0.529 0.240
O 0.417 0.306 0.733
O 0.641 0.851 0.339
O 0.285 0.160 0.268
O 0.159 0.132 0.867
O 0.929 0.903 0.001
O 0.399 0.651 0.007
O 0.873 0.758 0.665
O 0.318 0.861 0.229
O 0.684 0.289 0.639
O 0.782 0.018 0.779
O 0.437 0.698 0.724
O 0.456 0.016 0.738
O 0.671 0.544 0.258
Mg has 6 O at 2.03–2.24 Å; Hg has 4 or 6 O at 2.13–2.59 Å; B has 3 or 4 O at 1.33–1.53 Å.

The relaxation of S11 on the coarser k-mesh, printed by the script:
step   energy/eV  volume/Å³  force/(eV/Å)  pressure/GPa  cycles
   1  -394.66414     341.35        0.3088         1.301       8
   2  -394.70024    342.004        0.0566        -0.015      11
   3  -394.70079    342.911        0.0518        -0.067      11
   4  -394.70174    342.689        0.0213         0.001      11

VASP's OSZICAR for S11, on the final 4×4×4 k-mesh:
       N       E                     dE             d eps       ncg     rms          rms(c)
DAV:   1    -0.394749378682E+03   -0.39475E+03   -0.60820E+00 12632   0.165E+01    0.237E+00
DAV:   2    -0.394704725613E+03    0.44653E-01   -0.30361E-01 15496   0.372E+00    0.140E+00
DAV:   3    -0.394704449479E+03    0.27613E-03   -0.84638E-02 15840   0.158E+00    0.519E-01
DAV:   4    -0.394704192912E+03    0.25657E-03   -0.10289E-02 15976   0.710E-01    0.275E-01
DAV:   5    -0.394704341995E+03   -0.14908E-03   -0.11413E-03 13384   0.162E-01    0.568E-02
DAV:   6    -0.394704365124E+03   -0.23129E-04   -0.18132E-04 16128   0.760E-02    0.365E-02
DAV:   7    -0.394704373321E+03   -0.81969E-05   -0.13159E-05  8120   0.306E-02
   1 F= -.39470437E+03 E0= -.39470437E+03  d E =-.554836E-48

S12, as DFT relaxed it:
P1; a 5.275, b 6.936, c 11.288, α 75.6, β 88.3, γ 73.8
Mg 0.031 0.914 0.655
Hg 0.080 0.246 0.830
Hg 0.614 0.527 0.234
B 0.893 0.921 0.134
B 0.538 0.989 0.723
B 0.196 0.305 0.255
B 0.039 0.642 0.335
B 0.679 0.313 0.620
B 0.210 0.741 0.026
B 0.462 0.179 0.095
B 0.576 0.556 0.917
B 0.029 0.442 0.032
B 0.319 0.613 0.516
B 0.974 0.300 0.442
B 0.571 0.636 0.692
O 0.665 0.135 0.727
O 0.854 0.807 0.244
O 0.435 0.193 0.212
O 0.278 0.010 0.747
O 0.347 0.725 0.600
O 0.126 0.192 0.370
O 0.449 0.586 0.810
O 0.974 0.363 0.160
O 0.144 0.899 0.083
O 0.686 0.057 0.059
O 0.233 0.507 0.270
O 0.766 0.464 0.665
O 0.438 0.404 0.545
O 0.877 0.514 0.406
O 0.021 0.658 0.003
O 0.831 0.426 0.945
O 0.472 0.666 0.002
O 0.278 0.306 0.004
O 0.164 0.721 0.415
O 0.891 0.200 0.549
O 0.696 0.810 0.694
Mg has 5 O at 1.99–2.37 Å; Hg has 3 or 4 O at 2.08–2.43 Å; B has 3 or 4 O at 1.34–1.54 Å.

The relaxation of S12 on the coarser k-mesh, printed by the script:
step   energy/eV  volume/Å³  force/(eV/Å)  pressure/GPa  cycles
   1  -394.44739    384.152          0.34         1.043       9
   2  -394.42328    376.504        0.3459         2.101      11
   3  -394.48225    384.337        0.1096        -0.228      13
   4  -394.48424    383.846        0.0485         -0.02      11
   5  -394.48519    383.714        0.0182         0.002      12

VASP's OSZICAR for S12, on the final 5×4×2 k-mesh:
       N       E                     dE             d eps       ncg     rms          rms(c)
DAV:   1    -0.394526211786E+03   -0.39453E+03   -0.59418E+00  7608   0.164E+01    0.235E+00
DAV:   2    -0.394487811499E+03    0.38400E-01   -0.34130E-01  9776   0.416E+00    0.139E+00
DAV:   3    -0.394486534441E+03    0.12771E-02   -0.78210E-02  9688   0.158E+00    0.539E-01
DAV:   4    -0.394486457764E+03    0.76677E-04   -0.80510E-03 10032   0.613E-01    0.268E-01
DAV:   5    -0.394486681599E+03   -0.22383E-03   -0.95508E-04  8960   0.176E-01    0.530E-02
DAV:   6    -0.394486691109E+03   -0.95103E-05   -0.18926E-04  9760   0.847E-02    0.456E-02
DAV:   7    -0.394486694462E+03   -0.33530E-05   -0.20194E-05  5456   0.347E-02
   1 F= -.39448669E+03 E0= -.39448669E+03  d E =-.257937E-88

S13, as DFT relaxed it:
P1; a 4.511, b 8.696, c 9.760, α 79.7, β 88.7, γ 86.0
Mg 0.402 0.760 0.142
Hg 0.109 0.128 0.329
Hg 0.823 0.934 0.622
B 0.407 0.110 0.912
B 0.553 0.901 0.337
B 0.650 0.294 0.720
B 0.915 0.665 0.378
B 0.077 0.339 0.999
B 0.188 0.877 0.895
B 0.660 0.431 0.127
B 0.926 0.621 0.954
B 0.917 0.412 0.513
B 0.219 0.610 0.579
B 0.605 0.578 0.761
B 0.239 0.450 0.299
O 0.731 0.785 0.290
O 0.570 0.152 0.795
O 0.114 0.950 0.769
O 0.305 0.941 0.254
O 0.089 0.342 0.394
O 0.415 0.661 0.664
O 0.442 0.381 0.220
O 0.756 0.670 0.830
O 0.241 0.207 0.981
O 0.403 0.948 0.964
O 0.651 0.418 0.788
O 0.163 0.605 0.280
O 0.741 0.540 0.439
O 0.150 0.459 0.596
O 0.134 0.487 0.947
O 0.700 0.583 0.075
O 0.844 0.309 0.094
O 0.095 0.748 0.985
O 0.760 0.288 0.591
O 0.082 0.725 0.481
O 0.603 0.985 0.437
Mg has 6 O at 2.07–2.16 Å; Hg has 2 O at 2.00–2.07 Å; B has 3 or 4 O at 1.32–1.58 Å.

The relaxation of S13 on the coarser k-mesh, printed by the script:
step   energy/eV  volume/Å³  force/(eV/Å)  pressure/GPa  cycles
   1  -394.66488    378.321        0.3264         0.712       8
   2  -394.64748    370.839        0.3549         1.894      11
   3  -394.68977     376.92        0.0548        -0.141      10
   4  -394.69176     376.68        0.0454        -0.263       9
   5  -394.68799    374.966        0.0477         0.225      11
   6  -394.69155    375.748        0.0256         0.134      11

VASP's OSZICAR for S13, on the final 5×3×3 k-mesh:
       N       E                     dE             d eps       ncg     rms          rms(c)
DAV:   1    -0.394744402548E+03   -0.39474E+03   -0.59533E+00  7920   0.166E+01    0.249E+00
DAV:   2    -0.394692053981E+03    0.52349E-01   -0.33252E-01  9824   0.413E+00    0.132E+00
DAV:   3    -0.394691527360E+03    0.52662E-03   -0.77757E-02 10144   0.153E+00    0.555E-01
DAV:   4    -0.394691938868E+03   -0.41151E-03   -0.95375E-03 10320   0.712E-01    0.238E-01
DAV:   5    -0.394692074074E+03   -0.13521E-03   -0.11271E-03  9720   0.186E-01    0.535E-02
DAV:   6    -0.394692106210E+03   -0.32136E-04   -0.17018E-04  9880   0.732E-02    0.301E-02
DAV:   7    -0.394692114845E+03   -0.86345E-05   -0.16774E-05  5392   0.353E-02
   1 F= -.39469211E+03 E0= -.39469211E+03  d E =-.148992-115

S14, as DFT relaxed it:
P1; a 5.028, b 8.435, c 9.185, α 93.6, β 95.8, γ 96.5
Mg 0.241 0.147 0.720
Hg 0.443 0.208 0.131
Hg 0.724 0.953 0.456
B 0.845 0.892 0.799
B 0.225 0.091 0.385
B 0.597 0.659 0.619
B 0.977 0.329 0.381
B 0.030 0.699 0.963
B 0.748 0.150 0.892
B 0.397 0.603 0.099
B 0.056 0.412 0.941
B 0.223 0.602 0.422
B 0.713 0.388 0.582
B 0.378 0.447 0.740
B 0.811 0.563 0.267
O 0.062 0.187 0.308
O 0.765 0.813 0.668
O 0.485 0.101 0.898
O 0.433 0.047 0.312
O 0.032 0.664 0.330
O 0.524 0.332 0.675
O 0.623 0.642 0.193
O 0.173 0.367 0.805
O 0.911 0.833 0.928
O 0.889 0.061 0.796
O 0.430 0.603 0.731
O 0.790 0.402 0.276
O 0.212 0.442 0.434
O 0.770 0.546 0.573
O 0.911 0.549 0.923
O 0.286 0.448 0.060
O 0.276 0.728 0.046
O 0.881 0.276 0.977
O 0.427 0.706 0.494
O 0.829 0.277 0.505
O 0.179 0.039 0.520
Mg has 5 O at 1.98–2.09 Å; Hg has 4 or 5 O at 2.13–2.64 Å; B has 3 or 4 O at 1.33–1.50 Å.

The relaxation of S14 on the coarser k-mesh, printed by the script:
step   energy/eV  volume/Å³  force/(eV/Å)  pressure/GPa  cycles
   1  -394.59937    385.351        0.2991          0.91       8
   2  -394.57872    377.681        0.3611         1.834      11
   3  -394.63271    384.562        0.1163        -0.068      11
   4  -394.63299    384.075        0.1387        -0.098      11
   5  -394.63702    383.944         0.034         0.009      12

VASP's OSZICAR for S14, on the final 5×3×3 k-mesh:
       N       E                     dE             d eps       ncg     rms          rms(c)
DAV:   1    -0.394682098196E+03   -0.39468E+03   -0.61043E+00  7984   0.169E+01    0.232E+00
DAV:   2    -0.394635836768E+03    0.46261E-01   -0.30211E-01  9632   0.388E+00    0.133E+00
DAV:   3    -0.394637104126E+03   -0.12674E-02   -0.82772E-02 10128   0.159E+00    0.540E-01
DAV:   4    -0.394637138484E+03   -0.34358E-04   -0.11605E-02 10248   0.782E-01    0.254E-01
DAV:   5    -0.394637128408E+03    0.10076E-04   -0.13127E-03  9688   0.218E-01    0.626E-02
DAV:   6    -0.394637158767E+03   -0.30359E-04   -0.27462E-04 10080   0.810E-02    0.331E-02
DAV:   7    -0.394637166026E+03   -0.72593E-05   -0.26337E-05  5952   0.450E-02
   1 F= -.39463717E+03 E0= -.39463717E+03  d E =-.333651E-21

S15, as DFT relaxed it:
P1; a 7.203, b 7.542, c 7.601, α 60.4, β 82.4, γ 69.6
Mg 0.493 0.145 0.711
Hg 0.488 0.857 0.326
Hg 0.505 0.496 0.002
B 0.219 0.275 0.351
B 0.799 0.727 0.654
B 0.791 0.080 0.313
B 0.249 0.916 0.678
B 0.181 0.928 0.007
B 0.841 0.405 0.322
B 0.733 0.764 0.975
B 0.295 0.564 0.352
B 0.184 0.586 0.683
B 0.797 0.063 0.980
B 0.710 0.435 0.637
B 0.247 0.250 0.009
O 0.275 0.989 0.805
O 0.272 0.037 0.474
O 0.199 0.067 0.083
O 0.769 0.882 0.436
O 0.824 0.194 0.388
O 0.028 0.393 0.371
O 0.710 0.850 0.768
O 0.245 0.655 0.474
O 0.313 0.697 0.148
O 0.232 0.718 0.755
O 0.782 0.550 0.101
O 0.659 0.926 0.031
O 0.990 0.924 0.003
O 0.692 0.507 0.433
O 0.269 0.319 0.140
O 0.313 0.351 0.815
O 0.360 0.342 0.423
O 0.728 0.226 0.765
O 0.668 0.588 0.699
O 0.990 0.585 0.719
O 0.751 0.168 0.106
Mg has 6 O at 2.06–2.35 Å; Hg has 6 or 7 O at 2.26–2.70 Å; B has 3 or 4 O at 1.34–1.56 Å.

The relaxation of S15 on the coarser k-mesh, printed by the script:
step   energy/eV  volume/Å³  force/(eV/Å)  pressure/GPa  cycles
   1  -394.62653    334.182        0.2603         1.477       9
   2  -394.66497    335.226         0.055        -0.037      11
   3  -394.66629    336.292        0.0319        -0.028      11

VASP's OSZICAR for S15, on the final 4×4×4 k-mesh:
       N       E                     dE             d eps       ncg     rms          rms(c)
DAV:   1    -0.394717520292E+03   -0.39472E+03   -0.62518E+00 12712   0.166E+01    0.237E+00
DAV:   2    -0.394672058174E+03    0.45462E-01   -0.30655E-01 15472   0.374E+00    0.147E+00
DAV:   3    -0.394669891261E+03    0.21669E-02   -0.90700E-02 15840   0.163E+00    0.526E-01
DAV:   4    -0.394669436503E+03    0.45476E-03   -0.10822E-02 16056   0.735E-01    0.292E-01
DAV:   5    -0.394669608696E+03   -0.17219E-03   -0.13154E-03 13696   0.172E-01    0.486E-02
DAV:   6    -0.394669625767E+03   -0.17070E-04   -0.16967E-04 16000   0.780E-02    0.421E-02
DAV:   7    -0.394669636244E+03   -0.10477E-04   -0.12243E-05  8632   0.250E-02
   1 F= -.39466964E+03 E0= -.39466964E+03  d E =-.552828E-40

S16, as DFT relaxed it:
P1; a 7.548, b 7.583, c 7.650, α 60.4, β 65.6, γ 79.2
Mg 0.021 0.672 0.345
Hg 0.522 0.344 0.825
Hg 0.508 0.002 0.516
B 0.650 0.671 0.340
B 0.822 0.340 0.372
B 0.281 0.637 0.578
B 0.185 0.323 0.625
B 0.182 0.994 0.971
B 0.268 0.657 0.924
B 0.785 0.027 0.732
B 0.770 0.681 0.752
B 0.190 0.307 0.281
B 0.817 0.013 0.061
B 0.741 0.356 0.081
B 0.270 0.988 0.259
O 0.226 0.123 0.739
O 0.817 0.562 0.297
O 0.300 0.059 0.046
O 0.159 0.457 0.706
O 0.286 0.728 0.712
O 0.478 0.569 0.484
O 0.741 0.227 0.615
O 0.175 0.395 0.424
O 0.748 0.893 0.678
O 0.009 0.274 0.291
O 0.236 0.779 0.015
O 0.852 0.965 0.888
O 0.983 0.973 0.120
O 0.307 0.458 0.044
O 0.651 0.879 0.250
O 0.301 0.119 0.322
O 0.789 0.616 0.614
O 0.755 0.228 0.999
O 0.695 0.283 0.300
O 0.747 0.563 0.965
O 0.211 0.790 0.405
Mg has 6 O at 1.98–2.18 Å; Hg has 6 O at 2.18–2.55 Å; B has 3 or 4 O at 1.32–1.55 Å.

The relaxation of S16 on the coarser k-mesh, printed by the script:
step   energy/eV  volume/Å³  force/(eV/Å)  pressure/GPa  cycles
   1  -394.60394     344.78        0.2333          1.28       9
   2  -394.63635    346.357        0.1195        -0.138      11
   3  -394.63521     346.97        0.1031        -0.079      11
   4    -394.639    346.702        0.0252         0.071      11

VASP's OSZICAR for S16, on the final 4×4×4 k-mesh:
       N       E                     dE             d eps       ncg     rms          rms(c)
DAV:   1    -0.394686590011E+03   -0.39469E+03   -0.61779E+00 12496   0.166E+01    0.234E+00
DAV:   2    -0.394641841248E+03    0.44749E-01   -0.31653E-01 15592   0.387E+00    0.142E+00
DAV:   3    -0.394641092694E+03    0.74855E-03   -0.84389E-02 15824   0.156E+00    0.529E-01
DAV:   4    -0.394641006186E+03    0.86508E-04   -0.10162E-02 16016   0.710E-01    0.283E-01
DAV:   5    -0.394641181872E+03   -0.17569E-03   -0.12539E-03 13744   0.177E-01    0.523E-02
DAV:   6    -0.394641200718E+03   -0.18846E-04   -0.18922E-04 16080   0.815E-02    0.401E-02
DAV:   7    -0.394641208636E+03   -0.79182E-05   -0.13374E-05  8224   0.299E-02
   1 F= -.39464121E+03 E0= -.39464121E+03  d E =-.521033E-25

S29, as DFT relaxed it:
C2; a 13.185, b 7.587, c 8.070, α 90.0, β 124.7, γ 90.0
Mg 2a 0.000 0.021 0.000
Hg 4c 0.337 0.990 0.010
B 4c 0.568 0.666 0.703
B 4c 0.391 0.833 0.691
B 4c 0.584 0.179 0.242
B 4c 0.422 0.343 0.252
B 4c 0.253 0.171 0.252
B 4c 0.259 0.830 0.293
O 4c 0.567 0.501 0.817
O 4c 0.868 0.204 0.815
O 4c 0.881 0.816 0.829
O 4c 0.703 0.007 0.727
O 4c 0.503 0.203 0.715
O 4c 0.482 0.813 0.246
O 4c 0.379 0.013 0.758
O 4c 0.701 0.707 0.802
O 4c 0.325 0.315 0.270
O 4c 0.299 0.790 0.492
O 2b 0.500 0.616 0.500
Mg has 6 O at 2.06–2.11 Å; Hg has 6 O at 2.22–2.58 Å; B has 3 or 4 O at 1.34–1.55 Å.

The relaxation of S29 on the coarser k-mesh, printed by the script:
step   energy/eV  volume/Å³  force/(eV/Å)  pressure/GPa  cycles
   1  -394.60159    329.419        0.2858         1.538       8
   2  -394.63977    330.663        0.0587        -0.012      11
   3  -394.64177    331.746         0.027         -0.06      11

VASP's OSZICAR for S29, on the final 4×4×4 k-mesh:
       N       E                     dE             d eps       ncg     rms          rms(c)
DAV:   1    -0.394697777177E+03   -0.39470E+03   -0.62729E+00  8480   0.167E+01    0.240E+00
DAV:   2    -0.394646431124E+03    0.51346E-01   -0.32095E-01 10456   0.388E+00    0.143E+00
DAV:   3    -0.394644382671E+03    0.20485E-02   -0.91630E-02 10560   0.162E+00    0.536E-01
DAV:   4    -0.394644152550E+03    0.23012E-03   -0.11487E-02 10672   0.764E-01    0.282E-01
DAV:   5    -0.394644279964E+03   -0.12741E-03   -0.14285E-03  9864   0.188E-01    0.457E-02
DAV:   6    -0.394644299235E+03   -0.19271E-04   -0.14570E-04 10592   0.766E-02    0.378E-02
DAV:   7    -0.394644309869E+03   -0.10635E-04   -0.11975E-05  5656   0.249E-02
   1 F= -.39464431E+03 E0= -.39464431E+03  d E =-.274853E-58

S33, as DFT relaxed it:
C2; a 7.642, b 13.079, c 7.200, α 90.0, β 110.7, γ 90.0
Mg 2b 0.500 0.409 0.500
Hg 2b 0.500 0.083 0.500
Hg 2b 0.500 0.749 0.500
B 4c 0.569 0.574 0.191
B 4c 0.736 0.249 0.739
B 4c 0.258 0.917 0.261
B 4c 0.572 0.910 0.194
B 4c 0.235 0.082 0.739
B 4c 0.572 0.244 0.192
O 4c 0.223 0.149 0.218
O 4c 0.429 0.955 0.265
O 4c 0.149 0.982 0.330
O 2a 0.500 0.205 0.000
O 4c 0.563 0.289 0.722
O 4c 0.734 0.980 0.241
O 4c 0.658 0.817 0.325
O 2a 0.500 0.532 0.000
O 4c 0.570 0.621 0.741
O 4c 0.223 0.817 0.219
O 4c 0.658 0.151 0.323
O 2a 0.500 0.874 0.000
Mg has 6 O at 2.16–2.41 Å; Hg has 6 O at 2.21–2.52 Å; B has 3 or 4 O at 1.34–1.55 Å.

The relaxation of S33 on the coarser k-mesh, printed by the script:
step   energy/eV  volume/Å³  force/(eV/Å)  pressure/GPa  cycles
   1  -394.40781    335.615        0.2341         1.466       9
   2   -394.4343    336.033        0.2858        -0.111      11
   3   -394.4167    338.619        0.3599        -0.634      10
   4  -394.44392    337.403        0.0662        -0.088       9
   5  -394.44389    336.655        0.0053         0.076      11

VASP's OSZICAR for S33, on the final 4×4×4 k-mesh:
       N       E                     dE             d eps       ncg     rms          rms(c)
DAV:   1    -0.394494606774E+03   -0.39449E+03   -0.62159E+00  8560   0.166E+01    0.235E+00
DAV:   2    -0.394450073588E+03    0.44533E-01   -0.29587E-01 10208   0.360E+00    0.144E+00
DAV:   3    -0.394448074411E+03    0.19992E-02   -0.91086E-02 10552   0.164E+00    0.524E-01
DAV:   4    -0.394447559204E+03    0.51521E-03   -0.11305E-02 10680   0.742E-01    0.300E-01
DAV:   5    -0.394447703306E+03   -0.14410E-03   -0.12407E-03  9248   0.166E-01    0.584E-02
DAV:   6    -0.394447718336E+03   -0.15030E-04   -0.20117E-04 10544   0.757E-02    0.401E-02
DAV:   7    -0.394447729082E+03   -0.10746E-04   -0.11774E-05  5688   0.259E-02
   1 F= -.39444773E+03 E0= -.39444773E+03  d E =-.258315E-53

S58, as DFT relaxed it:
R3; a 7.622, b 7.622, c 20.522, α 90.0, β 90.0, γ 120.0
Mg 3a 0.667 0.333 0.332
Hg 3a 0.000 0.000 0.165
Hg 3a 0.333 0.667 0.006
B 9b 0.000 0.340 0.257
B 9b 0.987 0.661 0.099
B 9b 0.998 0.335 0.078
B 9b 0.987 0.660 0.235
O 9b 0.796 0.207 0.273
O 9b 0.071 0.533 0.242
O 9b 0.204 0.408 0.084
O 9b 0.921 0.458 0.082
O 9b 0.941 0.686 0.167
O 9b 0.133 0.871 0.261
O 9b 0.256 0.126 0.062
Mg has 6 O at 2.08–2.13 Å; Hg has 6 O at 2.20–2.61 Å; B has 3 or 4 O at 1.33–1.53 Å.

The relaxation of S58 on the coarser k-mesh, printed by the script:
step   energy/eV  volume/Å³  force/(eV/Å)  pressure/GPa  cycles
   1  -394.32427    342.481        0.3704         1.488       8
   2  -394.36906    343.693        0.0408         0.006      11
   3  -394.36963    344.191        0.0105        -0.029      12

VASP's OSZICAR for S58, on the final 4×4×4 k-mesh:
       N       E                     dE             d eps       ncg     rms          rms(c)
DAV:   1    -0.394424110952E+03   -0.39442E+03   -0.62287E+00  5096   0.167E+01    0.236E+00
DAV:   2    -0.394371629634E+03    0.52481E-01   -0.29939E-01  5992   0.367E+00    0.140E+00
DAV:   3    -0.394370164829E+03    0.14648E-02   -0.84927E-02  6080   0.151E+00    0.537E-01
DAV:   4    -0.394370106816E+03    0.58014E-04   -0.11561E-02  6264   0.770E-01    0.272E-01
DAV:   5    -0.394370116162E+03   -0.93462E-05   -0.14962E-03  5872   0.191E-01    0.578E-02
DAV:   6    -0.394370146502E+03   -0.30340E-04   -0.24790E-04  6328   0.883E-02    0.380E-02
DAV:   7    -0.394370154389E+03   -0.78878E-05   -0.19683E-05  3552   0.367E-02
   1 F= -.39437015E+03 E0= -.39437015E+03  d E =-.883039E-50

MgO, as DFT relaxed it:
Fm-3m; a 4.187, b 4.187, c 4.187, α 90.0, β 90.0, γ 90.0
Mg 4a 0.000 0.000 0.000
O 4b 0.500 0.000 0.000
Mg has 6 O at 2.09 Å.

The relaxation of MgO on the coarser k-mesh, printed by the script:
step  energy/eV  volume/Å³  force/(eV/Å)  pressure/GPa  cycles
   1  -15.89307     18.526             0        -1.621       8
   2  -15.89396     18.345             0          0.04       9

VASP's OSZICAR for MgO, on the final 10×10×10 k-mesh:
       N       E                     dE             d eps       ncg     rms          rms(c)
DAV:   1    -0.158961490043E+02   -0.15896E+02   -0.30556E-01  3568   0.204E+00    0.308E-01
DAV:   2    -0.158939698808E+02    0.21791E-02   -0.12024E-02  4048   0.381E-01    0.163E-01
DAV:   3    -0.158939536580E+02    0.16223E-04   -0.28917E-04  3632   0.553E-02    0.951E-02
DAV:   4    -0.158939907306E+02   -0.37073E-04   -0.15520E-04  4128   0.864E-02    0.908E-03
DAV:   5    -0.158939936847E+02   -0.29541E-05   -0.66252E-06  3520   0.122E-02    0.580E-03
DAV:   6    -0.158939927715E+02    0.91318E-06   -0.25627E-06  4128   0.789E-03    0.358E-04
DAV:   7    -0.158939925594E+02    0.21211E-06   -0.27786E-08  2304   0.733E-04
   1 F= -.15893993E+02 E0= -.15893993E+02  d E =-.143184E-42

HgO, as DFT relaxed it:
Pnma; a 6.643, b 5.510, c 3.526, α 90.0, β 90.0, γ 90.0
Hg 4c 0.615 0.750 0.749
O 4c 0.864 0.750 0.085
Hg has 2 O at 2.03–2.04 Å.

The relaxation of HgO on the coarser k-mesh, printed by the script:
step   energy/eV  volume/Å³  force/(eV/Å)  pressure/GPa  cycles
   1  -221.35669    133.957        0.0763        -1.792       9
   2  -221.37649    131.292        0.0732        -1.032      11
   3  -221.39059    128.233        0.0065         0.202      13
   4  -221.39096    128.588        0.0019         0.152      13
   5  -221.39083    129.062        0.0023        -0.042      12

VASP's OSZICAR for HgO, on the final 7×4×4 k-mesh:
       N       E                     dE             d eps       ncg     rms          rms(c)
DAV:   1    -0.221415066684E+03   -0.22142E+03   -0.15884E+00  6824   0.135E+01    0.219E+00
DAV:   2    -0.221392512918E+03    0.22554E-01   -0.14449E-01  8128   0.366E+00    0.125E+00
DAV:   3    -0.221391704587E+03    0.80833E-03   -0.10939E-02  7768   0.140E+00    0.513E-01
DAV:   4    -0.221391571836E+03    0.13275E-03   -0.11739E-03  7304   0.272E-01    0.102E-01
DAV:   5    -0.221391577739E+03   -0.59038E-05   -0.22545E-04  7704   0.161E-01    0.442E-02
DAV:   6    -0.221391578743E+03   -0.10038E-05   -0.20376E-05  5808   0.563E-02
   1 F= -.22139158E+03 E0= -.22139158E+03  d E =-.292904-116

B2O3, as DFT relaxed it:
Cmc21; a 7.787, b 4.596, c 4.124, α 90.0, β 90.0, γ 90.0
B 8b 0.664 0.339 0.432
O 4a 0.000 0.750 0.502
O 8b 0.293 0.631 0.580
B has 4 O at 1.38–1.51 Å.

The relaxation of B2O3 on the coarser k-mesh, printed by the script:
step  energy/eV  volume/Å³  force/(eV/Å)  pressure/GPa  cycles
   1  -89.48263      74.31        0.0625        -0.774       8
   2  -89.48444     73.675        0.0292        -0.031       9
   3  -89.48498     73.806        0.0028         0.015       9

VASP's OSZICAR for B2O3, on the final 6×6×6 k-mesh:
       N       E                     dE             d eps       ncg     rms          rms(c)
DAV:   1    -0.894939209271E+02   -0.89494E+02   -0.18401E+00  5272   0.190E+01    0.110E+00
DAV:   2    -0.894844545687E+02    0.94664E-02   -0.88854E-02  6264   0.454E+00    0.586E-01
DAV:   3    -0.894848408208E+02   -0.38625E-03   -0.20104E-02  6680   0.136E+00    0.250E-01
DAV:   4    -0.894852429996E+02   -0.40218E-03   -0.37626E-03  6752   0.135E+00    0.137E-01
DAV:   5    -0.894849181145E+02    0.32489E-03   -0.10006E-03  6608   0.659E-01    0.170E-02
DAV:   6    -0.894849621273E+02   -0.44013E-04   -0.33806E-04  6504   0.132E-01    0.256E-02
DAV:   7    -0.894849565060E+02    0.56213E-05   -0.17008E-05  6088   0.830E-02    0.844E-03
DAV:   8    -0.894849565926E+02   -0.86624E-07   -0.44183E-06  3600   0.267E-02
   1 F= -.89484957E+02 E0= -.89484957E+02  d E =-.510756E-11

Hg4B6O13, as DFT relaxed it:
I-43m; a 7.876, b 7.876, c 7.876, α 90.0, β 90.0, γ 90.0
Hg 8c 0.343 0.343 0.343
B 12d 0.000 0.500 0.250
O 24g 0.557 0.147 0.147
O 2a 0.000 0.000 0.000
Hg has 4 O at 2.14–2.26 Å; B has 4 O at 1.48 Å.

The relaxation of Hg4B6O13 on the coarser k-mesh, printed by the script:
step   energy/eV  volume/Å³  force/(eV/Å)  pressure/GPa  cycles
   1  -354.88962    245.467        0.0649        -0.751       9
   2  -354.89511    244.297        0.0046        -0.064      12

VASP's OSZICAR for Hg4B6O13, on the final 4×4×4 k-mesh:
       N       E                     dE             d eps       ncg     rms          rms(c)
DAV:   1    -0.354941271080E+03   -0.35494E+03   -0.50180E+00  2552   0.174E+01    0.262E+00
DAV:   2    -0.354895135247E+03    0.46136E-01   -0.22644E-01  2864   0.455E+00    0.140E+00
DAV:   3    -0.354894529559E+03    0.60569E-03   -0.42619E-02  2776   0.140E+00    0.651E-01
DAV:   4    -0.354895367333E+03   -0.83777E-03   -0.34127E-03  2768   0.511E-01    0.308E-01
DAV:   5    -0.354895629610E+03   -0.26228E-03   -0.15648E-03  2760   0.291E-01    0.962E-02
DAV:   6    -0.354895634990E+03   -0.53807E-05   -0.13764E-04  2696   0.719E-02    0.410E-02
DAV:   7    -0.354895643795E+03   -0.88043E-05   -0.10969E-05  1408   0.392E-02    0.212E-02
DAV:   8    -0.354895648597E+03   -0.48021E-05   -0.52031E-06  1408   0.198E-02
   1 F= -.35489565E+03 E0= -.35489565E+03  d E =-.245344-106

Mg2B2O5, as DFT relaxed it:
P-1; a 3.089, b 6.142, c 9.161, α 104.3, β 90.1, γ 92.2
Mg 2i 0.231 0.209 0.853
Mg 2i 0.735 0.374 0.603
B 2i 0.800 0.318 0.143
B 2i 0.834 0.880 0.669
O 2i 0.279 0.907 0.320
O 2i 0.236 0.305 0.447
O 2i 0.938 0.137 0.199
O 2i 0.272 0.725 0.006
O 2i 0.758 0.522 0.242
Mg has 6 O at 1.97–2.21 Å; B has 3 O at 1.34–1.43 Å.

The relaxation of Mg2B2O5 on the coarser k-mesh, printed by the script:
step   energy/eV  volume/Å³  force/(eV/Å)  pressure/GPa  cycles
   1  -155.12258    170.985        0.1139        -1.694       7
   2  -155.14025     168.16        0.0233         0.024       9
   3  -155.14077     168.26        0.0145         0.112       9

VASP's OSZICAR for Mg2B2O5, on the final 8×4×3 k-mesh:
       N       E                     dE             d eps       ncg     rms          rms(c)
DAV:   1    -0.155168385979E+03   -0.15517E+03   -0.24564E+00  8192   0.147E+01    0.122E+00
DAV:   2    -0.155141442292E+03    0.26944E-01   -0.11906E-01  9728   0.320E+00    0.629E-01
DAV:   3    -0.155140936010E+03    0.50628E-03   -0.31013E-02 10312   0.105E+00    0.342E-01
DAV:   4    -0.155141690260E+03   -0.75425E-03   -0.96053E-03 10000   0.971E-01    0.181E-01
DAV:   5    -0.155140837919E+03    0.85234E-03   -0.26584E-03 10000   0.434E-01    0.235E-02
DAV:   6    -0.155140873877E+03   -0.35959E-04   -0.24363E-04  9864   0.927E-02    0.169E-02
DAV:   7    -0.155140874403E+03   -0.52620E-06   -0.45867E-06  6296   0.300E-02
   1 F= -.15514087E+03 E0= -.15514087E+03  d E =-.268918E-19
